# Powder patterns and thermal motion: Ge2Bi3Sb3F32, polymorph S38

DFT here is VASP in r²SCAN+rVV10.

The nominal charges in Ge2Bi3Sb3F32 are Ge +4, Bi +3, Sb +5 and F -1.

Conventional cell of polymorph S38 at 300 K, from DFT's static cell and the learned potential's expansion by zero-point and thermal motion together
| Space group | a (Å) | b | c | α (°) | β | γ |
| --- | --- | --- | --- | --- | --- | --- |
| P1 | 6.101 | 9.004 | 11.804 | 87.2 | 79.9 | 79.3 |

Its highest X-ray peaks from 2θ = 3.1° to 70°, simulated for a wavelength of 1.5406 Å and lines 0.12° wide, each given by the reflection that adds the most at its top, and how far the learned potential's own cell would shift that
| h k l | d (Å) | 2θ (°) | Peak's height (highest = 100) | Shift in 2θ (°) |
| --- | --- | --- | --- | --- |
| 0 0 1 | 11.619 | 7.60 | 100 | −0.14 |
| 1 0 2 | 4.545 | 19.51 | 42 | −0.34 |
| 0 2 −1 | 4.111 | 21.60 | 38 | −0.17 |
| −1 1 1 | 4.069 | 21.82 | 59 | −0.10 |
| 0 1 3 | 3.569 | 24.93 | 46 | −0.37 |
| 1 2 2 | 3.442 | 25.87 | 35 | −0.20 |

Mean square displacements in S38 at 300 K, in the learned potential (Å²)
| F | Ge | Sb | Bi |
| --- | --- | --- | --- |
| 0.0552 | 0.0294 | 0.0274 | 0.0178 |

Limits and warnings
Texture, absorption, anomalous scattering and diffuse scattering are left out.
With the force constants interpolated between the supercell's own wave vectors, S38 has imaginary modes down to 0.30i THz, which are left out of any sum that meets them. At q = (−4/9, −1/3, −1/9) in the conventional cell's reciprocal axes, interpolation gives 0.30i THz, and a supercell that holds that wave vector gives 0.13 THz. So that mode is an artefact of the interpolation. False softness tends to overstate the atoms' thermal motion, and makes other values that hang on the lowest modes less sure.
In S38 55% of the rms force at 300 K isn't harmonic, so its values at that temperature and above are rough.
No separate long-range electric term is added to the phonons, so the splitting of longitudinal from transverse optical modes is missing at Γ and rough near it.
